# A search for spin spirals for S817: MgCu2Se3O8

Its self-consistent runs, the preliminary ones and those for corrections included. Energies and band edges depend on the cutoff and k-points, and different programs and functionals share no zero. A gap that is reported also takes in k-points off these meshes
| Program | Functional | Cutoff (eV) | Cell | Å³/atom | k-points | Energy (eV) | Band edges on its mesh (eV) | Pressure (GPa) | Largest force (eV/Å) |
| --- | --- | --- | --- | --- | --- | --- | --- | --- | --- |
| Our DFT code | r2scan+rvv10 (spin) | 500 | Cu2Mg1Se3O8 | 15.069 | 122 | −36156.94461 | 5.8331 6.6975 | −0.087 | 0.1762 |
| Our DFT code | r2scan+rvv10 (spin) | 500 | Cu4Mg2Se6O16 | 15.069 | 61 | −72313.81075 | 5.8084 6.6287 | −0.042 | 0.1906 |
| Our DFT code | r2scan+rvv10 (spin) | 500 | Cu4Mg2Se6O16 | 15.069 | 61 | −72313.45116 | 6.0608 6.2735 | 0.089 | 0.5202 |
| Our DFT code | r2scan+rvv10 (spin) | 500 | Cu4Mg2Se6O16 | 15.069 | 62 | −72313.46651 | 6.0126 6.3270 | 0.087 | 0.5357 |
| Our DFT code | r2scan+rvv10 (spin) | 500 | Cu4Mg2Se6O16 | 15.069 | 61 | −72313.58294 |  | −0.229 | 0.4233 |
| Our DFT code | r2scan+rvv10 (spin) | 500 | Cu4Mg2Se6O16 | 15.069 | 62 | −72313.79999 | 5.8251 6.5768 | −0.037 | 0.1881 |
| Our DFT code | r2scan+rvv10 (spin) | 500 | Cu4Mg2Se6O16 | 15.069 | 61 | −72313.58700 | 6.0747 6.2018 | 0.071 | 0.6071 |
| Our DFT code | r2scan+rvv10 (spin) | 500 | Cu4Mg2Se6O16 | 15.069 | 61 | −72313.81074 | 5.8123 6.6226 | −0.042 | 0.1910 |
| Our DFT code | r2scan+rvv10 (spin) | 500 | Cu4Mg2Se6O16 | 15.069 | 62 | −72313.87669 | 5.8317 6.6785 | −0.080 | 0.1745 |
| Our DFT code | r2scan+rvv10 (spin) | 500 | Cu4Mg2Se6O16 | 15.069 | 62 | −72313.88889 | 5.8124 6.7095 | −0.087 | 0.1763 |
| Our DFT code | r2scan+rvv10 (spin) | 500 | Cu2Mg1Se3O8 | 15.069 | 122 | −36156.79146 |  | −0.229 | 0.4234 |
| Our DFT code | r2scan+rvv10 (spin) | 500 | Cu4Mg2Se6O16 | 15.069 | 61 | −72313.58294 |  | −0.229 | 0.4232 |
| Our DFT code | r2scan+rvv10 (spin) | 500 | Cu4Mg2Se6O16 | 15.069 | 62 | −72313.58304 |  | −0.229 | 0.4229 |
| Our DFT code | r2scan+rvv10 (spin) | 500 | Cu4Mg2Se6O16 | 15.069 | 62 | −72313.58293 |  | −0.229 | 0.4234 |
| Our DFT code | r2scan+rvv10 (spin) | 500 | Cu4Mg2Se6O16 | 15.069 | 61 | −72313.58300 |  | −0.229 | 0.4231 |
| Our DFT code | r2scan+rvv10 (spin) | 500 | Cu4Mg2Se6O16 | 15.069 | 62 | −72313.58275 |  | −0.228 | 0.4240 |
| Our DFT code | r2scan+rvv10 (spin) | 500 | Cu4Mg2Se6O16 | 15.069 | 62 | −72313.58298 |  | −0.229 | 0.4233 |
| Our DFT code | r2scan+rvv10 (spin) | 500 | Cu4Mg2Se6O16 | 15.069 | 62 | −72313.80080 | 5.8261 6.6007 | −0.039 | 0.1881 |
| Our DFT code | r2scan+rvv10 (spin) | 500 | Cu2Mg1Se3O8 | 15.069 | 122 | −36156.94461 | 5.8331 6.6955 | −0.087 | 0.1762 |
| Our DFT code | r2scan+rvv10 (spin) | 500 | Cu4Mg2Se6O16 | 15.069 | 61 | −72313.81074 | 5.8123 6.6225 | −0.042 | 0.1910 |
| Our DFT code | r2scan+rvv10 (spin) | 500 | Cu2Mg1Se3O8 | 15.069 | 121 | −36156.94460 | 5.8331 6.7014 | −0.087 | 0.1762 |
| Our DFT code | r2scan+rvv10 (spin) | 500 | Cu2Mg1Se3O8 | 15.069 | 121 | −36156.94461 | 5.8331 6.6975 | −0.087 | 0.1762 |
| Our DFT code | r2scan+rvv10 (spin) | 500 | Cu2Mg1Se3O8 | 15.069 | 122 | −36156.94461 | 5.8331 6.6879 | −0.087 | 0.1762 |
| Our DFT code | r2scan+rvv10 (spin) | 500 | Cu2Mg1Se3O8 | 15.069 | 122 | −36156.94460 | 5.8331 6.6952 | −0.087 | 0.1762 |
| Our DFT code | r2scan+rvv10 (spin) | 500 | Cu4Mg2Se6O16 | 15.069 | 61 | −72313.87715 | 5.8063 6.6945 | −0.081 | 0.1741 |
